# Self-consistent phonons for F3-1: K2AgPb3AuO6

Its self-consistent runs, the preliminary ones and those for corrections included. Energies and band edges depend on the cutoff and k-points, and different programs and functionals share no zero. A gap that is reported also takes in k-points off these meshes
| Program | Functional | Cutoff (eV) | Cell | Å³/atom | k-points | Energy (eV) | Band edges on its mesh (eV) | Pressure (GPa) | Largest force (eV/Å) |
| --- | --- | --- | --- | --- | --- | --- | --- | --- | --- |
| Our DFT code | r2scan+rvv10 | 500 | K2Ag1Pb3Au1O6 | 18.179 | 26 | −63006.81158 | 8.1267 10.0536 | −0.274 | 0.0515 |
| Our DFT code | r2scan+rvv10 | 500 | K2Ag1Pb3Au1O6 | 18.119 | 26 | −63006.81247 | 8.1771 10.1102 | −0.002 | 0.0065 |
| Our DFT code | r2scan+rvv10 | 500 | K2Ag1Pb3Au1O6 | 18.119 | 106 | −63006.81270 | 8.1740 9.9887 | −0.003 | 0.0065 |
| Our DFT code | r2scan+rvv10 | 500 | K2Ag1Pb3Au1O6 | 18.119 | 34 | −63006.81244 | 8.1915 9.9092 | −0.002 | 0.0066 |
| Our DFT code | r2scan+rvv10 | 500 | K8Ag4Pb12Au4O24 | 18.455 | 10 | −252024.52855 | 7.9906 9.3276 | −0.364 | 1.8615 |
| Our DFT code | r2scan+rvv10 | 500 | K8Ag4Pb12Au4O24 | 18.455 | 10 | −252024.95539 | 8.0429 9.6333 | 0.023 | 2.1953 |
| Our DFT code | r2scan+rvv10 | 500 | K8Ag4Pb12Au4O24 | 18.455 | 10 | −252025.01518 | 7.9696 9.5255 | −0.961 | 2.3496 |
| Our DFT code | r2scan+rvv10 | 500 | K8Ag4Pb12Au4O24 | 18.455 | 10 | −252024.73839 | 7.9908 9.4829 | 0.208 | 2.8087 |
| Our DFT code | r2scan+rvv10 | 500 | K8Ag4Pb12Au4O24 | 18.455 | 10 | −252024.71099 | 7.9748 9.4806 | −0.299 | 2.1936 |
| Our DFT code | r2scan+rvv10 | 500 | K8Ag4Pb12Au4O24 | 18.455 | 10 | −252024.69361 | 7.9116 9.6786 | −0.513 | 2.5420 |
| Our DFT code | r2scan+rvv10 | 500 | K8Ag4Pb12Au4O24 | 18.455 | 10 | −252024.65986 | 7.9313 9.4668 | −0.377 | 2.3489 |
| Our DFT code | r2scan+rvv10 | 500 | K8Ag4Pb12Au4O24 | 18.455 | 10 | −252025.10913 | 7.9710 9.4832 | −0.621 | 1.7669 |
| Our DFT code | r2scan+rvv10 | 500 | K8Ag4Pb12Au4O24 | 18.455 | 10 | −252025.23741 | 7.9716 9.5369 | −0.470 | 1.2978 |
| Our DFT code | r2scan+rvv10 | 500 | K8Ag4Pb12Au4O24 | 18.455 | 10 | −252025.14069 | 7.9819 9.6557 | 0.194 | 1.9789 |
| Our DFT code | r2scan+rvv10 | 500 | K8Ag4Pb12Au4O24 | 18.455 | 10 | −252024.41139 | 7.9139 9.3425 | −0.866 | 2.1677 |
| Our DFT code | r2scan+rvv10 | 500 | K8Ag4Pb12Au4O24 | 18.455 | 10 | −252024.85341 | 7.9045 9.5275 | −0.447 | 1.6067 |
| Our DFT code | r2scan+rvv10 | 500 | K8Ag4Pb12Au4O24 | 18.455 | 10 | −252024.58396 | 7.9706 9.5241 | −0.651 | 2.5646 |
| Our DFT code | r2scan+rvv10 | 500 | K8Ag4Pb12Au4O24 | 18.455 | 10 | −252024.88673 | 7.9847 9.6214 | −0.035 | 2.2431 |
